# Phonons of LiAlBr4 in DFT: LiScAlPbBr9

Calculated with VASP (r²SCAN+rVV10) and phonopy.

## The displacements

| Run | Atom | Displacement (Å) | Energy above the undisplaced cell (meV) | Restoring force over displacement (eV/Å²) | Electronic steps |
| --- | --- | --- | --- | --- | --- |
| 1 | Li 1 | 0.0147 0.0135 0.0000 | 0.60 | 0.692 | 10 |
| 2 | Li 1 | −0.0147 0.0135 −0.0000 | 0.76 | 2.124 | 10 |
| 3 | Li 1 | −0.0010 0.0000 0.0200 | 0.56 | 1.362 | 10 |
| 4 | Al 9 | 0.0147 0.0135 0.0000 | 2.86 | 12.644 | 10 |
| 5 | Al 9 | −0.0147 0.0135 −0.0000 | 3.01 | 13.160 | 10 |
| 6 | Al 9 | −0.0010 0.0000 0.0200 | 3.39 | 14.608 | 10 |
| 7 | Br 17 | 0.0147 0.0135 0.0000 | 1.50 | 4.194 | 10 |
| 8 | Br 17 | −0.0147 0.0135 −0.0000 | 0.69 | 1.998 | 10 |
| 9 | Br 17 | −0.0010 0.0000 0.0200 | 2.33 | 9.692 | 10 |
| 10 | Br 19 | 0.0147 0.0135 0.0000 | 2.02 | 7.868 | 10 |
| 11 | Br 19 | −0.0147 0.0135 −0.0000 | 1.14 | 3.988 | 10 |
| 12 | Br 19 | −0.0010 0.0000 0.0200 | 0.85 | 2.252 | 10 |
| 13 | Br 27 | 0.0147 0.0135 0.0000 | 0.73 | 2.400 | 10 |
| 14 | Br 27 | −0.0147 0.0135 −0.0000 | 1.79 | 7.951 | 10 |
| 15 | Br 27 | −0.0010 0.0000 0.0200 | 1.16 | 4.412 | 10 |
| 16 | Br 33 | 0.0147 0.0135 0.0000 | 1.58 | 5.680 | 10 |
| 17 | Br 33 | −0.0147 0.0135 −0.0000 | 1.66 | 5.472 | 10 |
| 18 | Br 33 | −0.0010 0.0000 0.0200 | 1.34 | 4.307 | 10 |
| 19 | Li 1 | −0.0147 −0.0135 −0.0000 | 0.42 | 1.525 | 10 |
| 20 | Li 1 | 0.0147 −0.0135 0.0000 | 0.61 | 0.639 | 12 |
| 21 | Li 1 | 0.0010 0.0000 −0.0200 | 0.82 | 1.003 | 10 |
| 22 | Al 9 | −0.0147 −0.0135 −0.0000 | 2.88 | 12.359 | 10 |
| 23 | Al 9 | 0.0147 −0.0135 0.0000 | 3.06 | 13.499 | 10 |
| 24 | Al 9 | 0.0010 0.0000 −0.0200 | 3.09 | 14.101 | 10 |
| 25 | Br 17 | −0.0147 −0.0135 −0.0000 | 0.93 | 4.226 | 10 |
| 26 | Br 17 | 0.0147 −0.0135 0.0000 | 0.84 | 1.954 | 10 |
| 27 | Br 17 | 0.0010 0.0000 −0.0200 | 2.17 | 9.093 | 10 |
| 28 | Br 19 | −0.0147 −0.0135 −0.0000 | 1.96 | 8.322 | 10 |
| 29 | Br 19 | 0.0147 −0.0135 0.0000 | 1.21 | 4.006 | 10 |
| 30 | Br 19 | 0.0010 0.0000 −0.0200 | 0.78 | 2.202 | 10 |
| 31 | Br 27 | −0.0147 −0.0135 −0.0000 | 0.96 | 2.317 | 10 |
| 32 | Br 27 | 0.0147 −0.0135 0.0000 | 2.05 | 7.539 | 10 |
| 33 | Br 27 | 0.0010 0.0000 −0.0200 | 1.35 | 4.389 | 10 |
| 34 | Br 33 | −0.0147 −0.0135 −0.0000 | 1.45 | 5.746 | 10 |
| 35 | Br 33 | 0.0147 −0.0135 0.0000 | 1.25 | 5.342 | 10 |
| 36 | Br 33 | 0.0010 0.0000 −0.0200 | 1.13 | 4.319 | 10 |

## The run that the report quotes

```
DAV:   4    -0.573377500326E+03    0.70148E-02   -0.25427E-02   416   0.432E-01    0.334E-01
DAV:   5    -0.573377458480E+03    0.41846E-04   -0.66280E-03   420   0.153E-01    0.147E-01
DAV:   6    -0.573377377187E+03    0.81293E-04   -0.84959E-04   416   0.697E-02    0.764E-02
DAV:   7    -0.573377452986E+03   -0.75799E-04   -0.68616E-05   420   0.243E-02    0.242E-02
DAV:   8    -0.573377464914E+03   -0.11928E-04   -0.52118E-06   376   0.669E-03    0.132E-02
DAV:   9    -0.573377491739E+03   -0.26825E-04   -0.15563E-06   232   0.458E-03    0.904E-04
DAV:  10    -0.573377490807E+03    0.93169E-06   -0.54464E-07   216   0.287E-03
   1 F= -.57337749E+03 E0= -.57337749E+03  d E =-.180997E-26
```

```
  FREE ENERGIE OF THE ION-ELECTRON SYSTEM (eV)
  ---------------------------------------------------
  free  energy   TOTEN  =      -573.37749081 eV

  energy  without entropy=     -573.37749081  energy(sigma->0) =     -573.37749081
 POSITION                                       TOTAL-FORCE (eV/Angst)
 -----------------------------------------------------------------------------------
     -4.88078      6.84049      1.69588        -0.004393     -0.015271      0.018441
      2.49361      6.84049      1.70184        -0.011299     -0.003293      0.008643
      4.18953      6.71567     11.77563         0.016672      0.007755     -0.014151
     -3.18486      6.71567     11.76967         0.009547      0.010910     -0.014756
     -2.83924     10.22953      5.03392         0.011628     -0.004086     -0.007007
     -2.83924      3.45145      5.03392         0.010754     -0.004230     -0.007438
      2.14799      3.32663      8.43759        -0.011389      0.002400      0.015206
      2.14799     10.10470      8.43759        -0.011190      0.004921      0.010090
     -6.48470      7.97931     12.13974        -0.005276     -0.011047     -0.298984
      0.89072      7.97931     12.12573        -0.000074      0.002345     -0.011355
      1.23634      2.18781      5.38997         0.000523     -0.001540      0.002760
      1.23634      8.96589      5.38997         0.001500     -0.000844     -0.002765
     -1.92759     11.36835      8.08153        -0.001993      0.001196      0.010613
     -1.92759      4.59027      8.08153         0.000242      0.000114      0.010719
      5.79243      5.57685      1.35174        -0.002697     -0.003853      0.000748
     -1.58197      5.57685      1.34578        -0.003180     -0.002086      0.005760
      5.66218      5.60717      6.03874        -0.011740     -0.006052     -0.006195
     -1.71221      5.60717      6.03278        -0.011981     -0.005895     -0.006239
      1.97931      4.35239      5.82764        -0.004188      0.000902     -0.003733
      1.97931     11.13046      5.82764        -0.004334      0.000928     -0.002850
      1.63369      5.81473     12.56339        -0.003515     -0.001789     -0.000532
     -5.74071      5.81473     12.55743         0.000137     -0.022006      0.018282
     -2.67056      9.20377      7.64387         0.004380     -0.001053      0.000362
     -2.67056      2.42569      7.64387         0.004081     -0.001216      0.000650
     -2.32494      7.74143      0.90812         0.002895      0.002661      0.002652
      5.04946      7.74143      0.91408         0.004959      0.001732      0.003646
     -4.38468      7.97549      4.21092        -0.000408      0.008087      0.000985
      2.98971      7.97549      4.21688        -0.000817      0.008783      0.003967
     -4.73030      8.96970     10.94668        -0.056627     -0.044684      0.055722
      2.64409      8.96970     10.95264        -0.003104     -0.009461      0.006826
      3.69343      5.58066      9.26058         0.001633     -0.009627     -0.006985
     -3.68096      5.58066      9.25463         0.000975     -0.009366     -0.005573
      0.33738      5.53736      2.59466         0.004763     -0.011457     -0.003900
      0.33738     12.31544      2.59466         0.006365     -0.008479     -0.003771
     -0.68300      8.92640      4.14110        -0.004913     -0.010653      0.002467
     -0.68300      2.14832      4.14110        -0.005009     -0.010769      0.001160
     -1.02863      8.01880     10.87685        -0.002581      0.010283      0.005847
     -1.02863      1.24072     10.87685         0.065128      0.005644      0.067151
     -0.00825      4.62976      9.33041         0.002652      0.011112     -0.005408
     -0.00825     11.40784      9.33041         0.004505      0.010289     -0.004788
      1.36659      2.21813      0.70297        -0.006604      0.069449      0.157289
      1.36659      8.99621      0.70297         0.011773     -0.006257      0.006077
     -6.35343      7.94898      7.43277         0.011840      0.007633      0.000157
      1.02096      7.94898      7.43873         0.011770      0.006509      0.002657
     -2.05784     11.33802     12.76854        -0.011653      0.006958     -0.000099
     -2.05784      4.55995     12.76854        -0.011381      0.005577     -0.002419
      4.03905      4.58645      2.52483         0.000209      0.008884     -0.004452
     -3.33534      4.58645      2.51887         0.001415      0.009945     -0.005479
 -----------------------------------------------------------------------------------
    total drift:                               -0.000115     -0.000069     -0.000090
```

## Frequencies at the wave vectors that the supercell holds, in THz

(0.500, 0.500, 0.000): 1.09 1.09 1.18 1.18 1.21 1.21 1.33 1.33 1.40 1.40 1.51 1.51 1.53 1.53 1.64 1.64 1.84 1.84 1.94 1.94 2.01 2.01 2.15 2.15 2.40 2.40 2.53 2.53 2.72 2.72 2.92 2.92 3.16 3.16 3.20 3.20 3.47 3.47 3.53 3.53 3.67 3.67 3.73 3.73 4.99 4.99 5.16 5.16 6.22 6.22 6.28 6.28 6.69 6.69 6.79 6.79 7.42 7.42 7.73 7.73 11.35 11.35 11.65 11.65 11.92 11.92 12.50 12.50 12.89 12.89 12.91 12.91

Further known sources of error: the PAW files or their frozen cores; the phonons' missing dipole–dipole term.
